# Powder patterns and thermal motion: Sr3V5F26, polymorph S42

DFT here is VASP in r²SCAN+rVV10.

The nominal charges in Sr3V5F26 are Sr +2, V +4 and F -1.

Conventional cell of polymorph S42 at 300 K, from DFT's static cell and the learned potential's expansion by zero-point and thermal motion together
| Space group | a (Å) | b | c | α (°) | β | γ |
| --- | --- | --- | --- | --- | --- | --- |
| P1 | 5.353 | 8.933 | 10.758 | 109.3 | 93.1 | 102.8 |

Its highest X-ray peaks from 2θ = 3.1° to 70°, simulated for a wavelength of 1.5406 Å and lines 0.12° wide, each given by the reflection that adds the most at its top
| h k l | d (Å) | 2θ (°) | Peak's height (highest = 100) |
| --- | --- | --- | --- |
| 1 −1 0 | 4.976 | 17.81 | 53 |
| 1 −2 1 | 3.740 | 23.77 | 41 |
| 1 1 −2 | 3.622 | 24.56 | 64 |
| 0 0 3 | 3.351 | 26.58 | 100 |
| −1 2 1 | 3.242 | 27.49 | 36 |
| 0 3 −1 | 2.892 | 30.89 | 38 |

Mean square displacements in S42 at 300 K, in the learned potential (Å²)
| F | V | Sr |
| --- | --- | --- |
| 0.0274 | 0.0120 | 0.0151 |

Limits and warnings
Texture, absorption, anomalous scattering and diffuse scattering are left out.
The peaks' angles have no error bar, since the learned potential's relaxed structure is too far from DFT's for their lines to be compared.
The neutron pattern is the nuclei's alone, with no magnetic lines.
For these phonons DFT's structure of S42 was relaxed afresh in the learned potential, which changed it by 3.5% in volume and up to 0.86 Å in an atom's place. Only the thermal motion and expansion come from the result, which can differ from the search's structure too.
In S42 50% of the rms force at 600 K isn't harmonic, so its values at that temperature and above are rough.
For F in S42 40% of the rms force isn't harmonic at 300 K, so that element's motion is rough from there.
No separate long-range electric term is added to the phonons, so the splitting of longitudinal from transverse optical modes is missing at Γ and rough near it.


Relaxed in the learned potential, S42 has the same structure as S33 and S4, with no atom over 0.01 Å from its counterpart. So the
  thermal motion and expansion here are that one structure's, and can't tell those polymorphs apart.